# Powder patterns and thermal motion: MnSn4HN3, polymorph S1686

DFT here is VASP in r²SCAN+rVV10.

The nominal charges in MnSn4HN3 are Mn +2, Sn +2, H -1 and N -3.

Conventional cell of polymorph S1686 in DFT, without thermal expansion
| Space group | a (Å) | b | c | α (°) | β | γ |
| --- | --- | --- | --- | --- | --- | --- |
| P1 | 3.273 | 5.757 | 18.789 | 83.2 | 89.9 | 90.0 |

Its highest X-ray peaks from 2θ = 3.1° to 70°, simulated for a wavelength of 1.5406 Å and lines 0.12° wide, each given by the reflection that adds the most at its top
| h k l | d (Å) | 2θ (°) | Peak's height (highest = 100) |
| --- | --- | --- | --- |
| 0 0 1 | 18.657 | 4.73 | 100 |
| 0 0 2 | 9.328 | 9.47 | 34 |
| 0 0 6 | 3.109 | 28.69 | 13 |
| 0 2 0 | 2.858 | 31.27 | 13 |
| 1 1 −2 | 2.673 | 33.49 | 17 |
| 1 −1 3 | 2.529 | 35.47 | 19 |

Mean square displacements in S1686 at 300 K, in the learned potential (Å²)
| H | N | Mn | Sn |
| --- | --- | --- | --- |
| 0.0412 | 0.1664 | 0.0176 | 0.0266 |

Limits and warnings
Texture, absorption, anomalous scattering and diffuse scattering are left out.
The peaks' angles have no error bar, since the learned potential's relaxed structure is too far from DFT's for their lines to be compared.
No thermal expansion could be calculated for S1686, so its cell is the static one, and a warm sample's lines would shift.
The neutron pattern is the nuclei's alone, with no magnetic lines.
For these phonons DFT's structure of S1686 was relaxed afresh in the learned potential, which changed it by 1.5% in volume and up to 0.45 Å in an atom's place. Only the thermal motion and expansion come from the result, which can differ from the search's structure too.
With the force constants interpolated between the supercell's own wave vectors, S1686 has imaginary modes down to 0.37i THz, which are left out of any sum that meets them. At q = (1/2, 1/2, 0) in the conventional cell's reciprocal axes, interpolation gives 0.37i THz, and a supercell that holds that wave vector gives 0.36i THz. So the structure may distort when cold, and values that hang on the lowest modes are unsure.
In S1686 85% of the rms force at 100 K isn't harmonic, so its values at that temperature and above are rough.
No separate long-range electric term is added to the phonons, so the splitting of longitudinal from transverse optical modes is missing at Γ and rough near it.
Ordinary hydrogen gives neutrons a large incoherent background, and the deuteride's strengths would differ.
Fluorescence from Mn would raise the background at this wavelength (copper Kα₁).
